# A search for hops corrected by DFT for S1: Nb5Ag3Cl28

Its self-consistent runs
| Program | Functional | Cutoff (eV) | Cell | Å³/atom | k-points | Energy (eV) | Pressure (GPa) | Largest force (eV/Å) |
| --- | --- | --- | --- | --- | --- | --- | --- | --- |
| VASP | r2scan+rvv10 (charge +1) | 600 | Ag7Nb10Cl56 | 25.155 | 1 | −816.13298 | −0.716 | 0.1414 |
| VASP | r2scan+rvv10 (charge +1) | 600 | Ag7Nb10Cl56 | 25.155 | 1 | −816.11915 | −0.749 | 0.2581 |
| VASP | r2scan+rvv10 (charge +1) | 600 | Ag7Nb10Cl56 | 25.155 | 1 | −816.14909 | −0.674 | 0.0424 |
| VASP | r2scan+rvv10 (charge +1) | 600 | Ag7Nb10Cl56 | 25.155 | 1 | −816.13745 | −0.772 | 0.1158 |
| VASP | r2scan+rvv10 (charge +1) | 600 | Ag7Nb10Cl56 | 25.155 | 1 | −816.04559 | −0.679 | 0.1942 |
| VASP | r2scan+rvv10 (charge +1) | 600 | Ag7Nb10Cl56 | 25.155 | 1 | −816.06965 | −0.607 | 0.0280 |
| VASP | r2scan+rvv10 (charge +1) | 600 | Ag7Nb10Cl56 | 25.155 | 1 | −815.60391 | −0.564 | 0.2389 |
| VASP | r2scan+rvv10 (charge +1) | 600 | Ag7Nb10Cl56 | 25.155 | 1 | −815.65427 | −0.498 | 0.0836 |
| VASP | r2scan+rvv10 (charge +1) | 600 | Ag7Nb10Cl56 | 25.155 | 1 | −815.76208 | −0.617 | 0.2620 |
| VASP | r2scan+rvv10 (charge +1) | 600 | Ag7Nb10Cl56 | 25.155 | 1 | −815.78780 | −0.528 | 0.0435 |
| VASP | r2scan+rvv10 (charge +1) | 600 | Ag7Nb10Cl56 | 25.155 | 1 | −815.59455 | −0.579 | 0.1685 |
| VASP | r2scan+rvv10 (charge +1) | 600 | Ag7Nb10Cl56 | 25.155 | 1 | −815.63723 | −0.522 | 0.0920 |
| VASP | r2scan+rvv10 (charge +1) | 600 | Ag7Nb10Cl56 | 25.155 | 1 | −815.76267 | −0.592 | 0.2709 |
| VASP | r2scan+rvv10 (charge +1) | 600 | Ag7Nb10Cl56 | 25.155 | 1 | −815.79018 | −0.519 | 0.0426 |
| VASP | r2scan+rvv10 (charge +1) | 600 | Ag7Nb10Cl56 | 25.155 | 1 | −815.48045 | −0.451 | 0.2241 |
| VASP | r2scan+rvv10 (charge +1) | 600 | Ag7Nb10Cl56 | 25.155 | 1 | −815.52372 | −0.406 | 0.0751 |
